# Thermal expansion and heat capacity: V2CrGeF20, polymorph F3

The nominal charges in V2CrGeF20 are V +5, Cr +6, Ge +4 and F -1.

The phonons here are calculated in the learned interatomic potential that was used for the structure search.

Polymorph F3 is an ensemble of orderings. The values are for ordering F3-8 (P1, 48 atoms), ordering F3-3 (P1, 48 atoms) and ordering F3-1 (P1, 48 atoms), which stand for 57%, 31% and 11% of its weight at 300 K, each for itself and for any uncalculated orderings that are assigned to it. Its values are their averages with those weights, scaled to add up to one, at every temperature, and a spread is their weighted standard deviation. Each is a periodic ordering, so disorder within a crystal isn't included.

## Ordering F3-8

The ordering (P1, 48 atoms) was taken from DFT and relaxed again in the learned potential, since phonons need a structure at rest in the forces that are used. Its volume went from 13.999 to 14.336 Å³ per atom, a change of 2.4%, and the furthest that an atom moved within the cell was 0.167 Å. The conventional cell is then a = 5.371, b = 10.678 and c = 12.926 Å, with α = 108.0°, β = 102.0° and γ = 90.0°.

The force constants come from moving each of the 48 atoms of the primitive cell by ±0.02 Å along three axes, in a supercell of 2784 atoms whose shortest repeat is 36.9 Å. On a mesh of 12×6×6 wave vectors, which avoids Γ, the frequencies reach 28.34 THz and average 10.24 THz. As interpolated, the lowest is imaginary, at 0.23i THz, and the 0.06% of the modes that are imaginary or under 0.1 THz are left out of every sum.

The softest interpolated modes were calculated again in supercells that hold their wave vectors, which are given in the conventional cell's reciprocal axes.

| q | Atoms in the supercell | Lowest mode as interpolated (THz) | Calculated directly (THz) |
| --- | --- | --- | --- |
| (0, −2/5, −2/5) | 240 | 0.23i | 0.02i |
| (0, −1/2, −1/2) | 96 | 0.17i | 0.19i |

## Ordering F3-3

The ordering (P1, 48 atoms) was taken from DFT and relaxed again in the learned potential, since phonons need a structure at rest in the forces that are used. Its volume went from 13.923 to 14.315 Å³ per atom, a change of 2.8%, and the furthest that an atom moved within the cell was 0.193 Å. The conventional cell is then a = 5.372, b = 10.624 and c = 12.946 Å, with α = 107.7°, β = 102.0° and γ = 90.0°.

The force constants come from moving each of the 48 atoms of the primitive cell by ±0.02 Å along three axes, in a supercell of 2880 atoms whose shortest repeat is 37.1 Å. On a mesh of 12×6×6 wave vectors, which avoids Γ, the frequencies reach 28.33 THz and average 10.25 THz. As interpolated, the lowest is imaginary, at 0.37i THz, and the 0.12% of the modes that are imaginary or under 0.1 THz are left out of every sum.

The softest interpolated modes were calculated again in supercells that hold their wave vectors, which are given in the conventional cell's reciprocal axes.

| q | Atoms in the supercell | Lowest mode as interpolated (THz) | Calculated directly (THz) |
| --- | --- | --- | --- |
| (−1/9, −1/18, −1/18) | 864 | 0.40i | 0.25 |
| (0, 1/2, 1/2) | 96 | 0.39i | 0.23i |

## Ordering F3-1

The ordering (P1, 48 atoms) was taken from DFT and relaxed again in the learned potential, since phonons need a structure at rest in the forces that are used. Its volume went from 13.915 to 14.313 Å³ per atom, a change of 2.9%, and the furthest that an atom moved within the cell was 0.182 Å. The conventional cell is then a = 5.370, b = 10.632 and c = 12.922 Å, with α = 107.4°, β = 102.0° and γ = 90.0°.

The force constants come from moving each of the 48 atoms of the primitive cell by ±0.02 Å along three axes, in a supercell of 2880 atoms whose shortest repeat is 37.1 Å. On a mesh of 12×6×6 wave vectors, which avoids Γ, the frequencies reach 28.33 THz and average 10.25 THz. As interpolated, the lowest is imaginary, at 0.39i THz, and the 0.11% of the modes that are imaginary or under 0.1 THz are left out of every sum.

The softest interpolated modes were calculated again in supercells that hold their wave vectors, which are given in the conventional cell's reciprocal axes.

| q | Atoms in the supercell | Lowest mode as interpolated (THz) | Calculated directly (THz) |
| --- | --- | --- | --- |
| (−2/17, −1/17, −1/17) | 816 | 0.41i | 0.28 |
| (0, 1/2, 1/2) | 96 | 0.42i | 0.24i |

The harmonic modes give the following.

| T (K) | Heat capacity at a fixed cell (J/(K mol of atoms)) | Vibrational entropy (J/(K mol of atoms)) |
| --- | --- | --- |
| 50 | 4.95 | 3.75 |
| 100 | 9.80 | 8.72 |
| 150 | 13.39 | 13.42 |
| 200 | 15.95 | 17.64 |
| 250 | 17.85 | 21.41 |
| 300 | 19.28 | 24.80 |
| 350 | 20.36 | 27.86 |
| 400 | 21.19 | 30.63 |
| 450 | 21.82 | 33.17 |
| 500 | 22.31 | 35.49 |
| 600 | 23.02 | 39.63 |
| 700 | 23.48 | 43.21 |
| 800 | 23.79 | 46.37 |
| 900 | 24.02 | 49.19 |
| 1000 | 24.18 | 51.73 |

As a test, six supercells were drawn from the harmonic phonons' own distribution of displacements, with zero-point motion. This is the rms force that the harmonic constants miss in them, as a share of the whole, at the first of 100, 300 and 600 K where it passes 40%. The test's supercell is smaller than the phonons', and has harmonic constants of its own. A large share need not shift an element's mean frequency much.

| T (K) | All atoms of ordering F3-8 | F | V | Cr | Ge |
| --- | --- | --- | --- | --- | --- |
| 300 | 51% | 60% | 32% | 30% | 28% |

| T (K) | All atoms of ordering F3-3 | F | V | Cr | Ge |
| --- | --- | --- | --- | --- | --- |
| 300 | 48% | 57% | 30% | 32% | 29% |

| T (K) | All atoms of ordering F3-1 | F | V | Cr | Ge |
| --- | --- | --- | --- | --- | --- |
| 300 | 60% | 69% | 35% | 28% | 52% |

Ordering F3-8's thermal expansion couldn't be calculated. To first order, warming to 300 K would strain it by 1.2% in the mean and 4.5% along one direction, and that theory is used only up to 1.7% and 3%. On the 12×6×6 mesh that gives the expansion, which can miss softer modes between its points, its lowest interpolated branch reaches 0.23i THz, and so soft a branch can make the strains from warming far too large. Ordering F3-3's thermal expansion couldn't be calculated. To first order, warming to 300 K would strain it by 0.8% in the mean and 7.2% along one direction, and that theory is used only up to 1.7% and 3%. On the 12×6×6 mesh that gives the expansion, which can miss softer modes between its points, its lowest interpolated branch reaches 0.37i THz, and so soft a branch can make the strains from warming far too large. Ordering F3-1's thermal expansion couldn't be calculated. To first order, warming to 300 K would strain it by 1.2% in the mean and 4.7% along one direction, and that theory is used only up to 1.7% and 3%. On the 12×6×6 mesh that gives the expansion, which can miss softer modes between its points, its lowest interpolated branch reaches 0.39i THz, and so soft a branch can make the strains from warming far too large. With the force constants interpolated between the supercell's own wave vectors, ordering F3-8 has imaginary modes down to 0.23i THz, which are left out of any sum that meets them. At q = (0, −1/2, −1/2) in the conventional cell's reciprocal axes, interpolation gives 0.17i THz, and a supercell that holds that wave vector gives 0.19i THz. So the potential has a weak instability there, and values that hang on the lowest modes are unsure. The potential has no spins, so magnetic order, its heat capacity and its coupling to the lattice are left out. With the force constants interpolated between the supercell's own wave vectors, ordering F3-3 has imaginary modes down to 0.40i THz, which are left out of any sum that meets them. At q = (0, 1/2, 1/2) in the conventional cell's reciprocal axes, interpolation gives 0.39i THz, and a supercell that holds that wave vector gives 0.23i THz. So the potential has a weak instability there, and values that hang on the lowest modes are unsure. With the force constants interpolated between the supercell's own wave vectors, ordering F3-1 has imaginary modes down to 0.42i THz, which are left out of any sum that meets them. At q = (0, 1/2, 1/2) in the conventional cell's reciprocal axes, interpolation gives 0.42i THz, and a supercell that holds that wave vector gives 0.24i THz. So the potential has a weak instability there, and values that hang on the lowest modes are unsure. In ordering F3-8 51% of the rms force at 300 K isn't harmonic, so its values at that temperature and above are rough. In ordering F3-3 48% of the rms force at 300 K isn't harmonic, so its values at that temperature and above are rough. In ordering F3-1 60% of the rms force at 300 K isn't harmonic, so its values at that temperature and above are rough. No separate long-range electric term is added to the phonons, so the splitting of longitudinal from transverse optical modes is missing at Γ and rough near it. Values above room temperature assume that the phase survives.
